# Local structure and the atoms' vibrations: Sn2B2OF8, polymorph S11

The nominal charges in Sn2B2OF8 are Sn +2, B +3, O -2 and F -1.

Local structure and the atoms' vibrations of polymorph S11: near contacts, from the learned potential's harmonic phonons
| Pair | Contacts in the primitive cell | Mean length (Å) | Static variance (Å²) | Thermal σ² at 20 K (Å²) | At 300 K | Range of lengths (Å) | Range of σ² at 300 K |
| --- | --- | --- | --- | --- | --- | --- | --- |
| B–O | 8 | 1.451 | 0.0001 | 0.0026 | 0.0028 | 1.436 to 1.464 | 0.0027 to 0.0029 |
| B–F | 24 | 1.404 | 0.0003 | 0.0025 | 0.0027 | 1.379 to 1.439 | 0.0024 to 0.0033 |
| Sn–O | 4 | 2.232 | 0.0009 | 0.0030 | 0.0064 | 2.209 to 2.285 | 0.0055 to 0.0085 |
| Sn–F | 20 | 2.178 | 0.0056 | 0.0034 | 0.0072 | 2.105 to 2.367 | 0.0046 to 0.0170 |

The atoms' vibrations in S11, where β is the reduced partition function ratio for a nominal isotope one unit heavier than the element's mean mass
| Element | Kinetic energy at 300 K (meV) | Mean force constant (N/m) | 1000 ln β per mass unit at 300 K | At 600 K |
| --- | --- | --- | --- | --- |
| B | 89.21 | 589 | 165.17 | 51.06 |
| O | 65.92 | 434 | 61.76 | 18.12 |
| F | 49.45 | 187 | 20.63 | 5.73 |
| Sn | 40.22 | 142 | 0.47 | 0.12 |

Limits and warnings
The motion is harmonic, so the peaks are symmetric. These values have no error bar of their own.
With the force constants interpolated between the supercell's own wave vectors, S11 has imaginary modes down to 0.36i THz, which are left out of any sum that meets them. At q = (−1/18, −1/6, 2/9) in the conventional cell's reciprocal axes, interpolation gives 0.36i THz, and a supercell that holds that wave vector gives 0.35 THz. So that mode is an artefact of the interpolation. False softness tends to overstate the atoms' thermal motion, and makes other values that hang on the lowest modes less sure.
In S11 48% of the rms force at 600 K isn't harmonic, so its values at that temperature and above are rough.
No separate long-range electric term is added to the phonons, so the splitting of longitudinal from transverse optical modes is missing at Γ and rough near it.
Neutrons are strongly absorbed by natural B, and that absorption is left out.

Wall time and hardware
The phonons, the pair distributions and the neutron spectra together, in the learned potential, for S11 (52 atoms in the cell): 90 s on one H100 and 20 CPU cores, both shared with up to five other calculations.
